# Local structure and the atoms' vibrations: TaBi6SbF40, polymorph S45

The nominal charges in TaBi6SbF40 are Ta +5, Bi +5, Sb +5 and F -1.

Local structure and the atoms' vibrations of polymorph S45: near contacts, from the learned potential's harmonic phonons
| Pair | Contacts in the primitive cell | Mean length (Å) | Static variance (Å²) | Thermal σ² at 20 K (Å²) | At 300 K | Range of lengths (Å) | Range of σ² at 300 K |
| --- | --- | --- | --- | --- | --- | --- | --- |
| Sb–F | 6 | 1.897 | 0.0059 | 0.0018 | 0.0022 | 1.839 to 2.018 | 0.0016 to 0.0035 |
| Ta–F from 1.82 Å | 4 | 1.839 | 0.0002 | 0.0014 | 0.0015 | 1.821 to 1.858 | 0.0014 to 0.0016 |
| Ta–F from 2.08 Å | 2 | 2.096 | 0.0004 | 0.0025 | 0.0041 | 2.076 to 2.115 | 0.0038 to 0.0044 |
| Bi–F | 36 | 2.005 | 0.0097 | 0.0019 | 0.0025 | 1.926 to 2.202 | 0.0017 to 0.0053 |

The atoms' vibrations in S45, where β is the reduced partition function ratio for a nominal isotope one unit heavier than the element's mean mass
| Element | Kinetic energy at 300 K (meV) | Mean force constant (N/m) | 1000 ln β per mass unit at 300 K | At 600 K |
| --- | --- | --- | --- | --- |
| F | 48.26 | 160 | 18.33 | 4.98 |
| Sb | 46.34 | 836 | 2.38 | 0.66 |
| Ta | 43.71 | 810 | 1.05 | 0.29 |
| Bi | 42.54 | 696 | 0.69 | 0.19 |

Limits and warnings
The motion is harmonic, so the peaks are symmetric. These values have no error bar of their own.
With the force constants interpolated between the supercell's own wave vectors, S45 has imaginary modes down to 0.57i THz, which are left out of any sum that meets them. At q = (−1/5, −1/10, −1/10) in the conventional cell's reciprocal axes, interpolation gives 0.57i THz, and a supercell that holds that wave vector gives 0.38 THz. So that mode is an artefact of the interpolation. False softness tends to overstate the atoms' thermal motion, and makes other values that hang on the lowest modes less sure.
In S45 45% of the rms force at 600 K isn't harmonic, so its values at that temperature and above are rough.
No separate long-range electric term is added to the phonons, so the splitting of longitudinal from transverse optical modes is missing at Γ and rough near it.

Wall time and hardware
The phonons, the pair distributions and the neutron spectra together, in the learned potential, for S45 (48 atoms in the cell): 78 s on one H100 and 20 CPU cores, both shared with up to five other calculations.
